# Excerpts of the DFT runs: Mg3Ga2B4O12

Calculated with VASP (r²SCAN+rVV10).

The nominal charges in Mg3Ga2B4O12 are Mg +2, Ga +3, B +3 and O -2.

VASP, the last line of OSZICAR for every state that had DFT:
polymorph F2, state F2-1, 63 atoms: 1 F= -.56466163E+03 E0= -.56466163E+03  d E =-.181192E-24
    E0 / atoms = -564.66163 / 63 = -8.96288 eV
polymorph F3, state F3-1, 21 atoms: 1 F= -.18811370E+03 E0= -.18811370E+03  d E =-.118982E-22
    E0 / atoms = -188.11370 / 21 = -8.95780 eV
polymorph F1, state F1-1, 21 atoms: 1 F= -.18810978E+03 E0= -.18810978E+03  d E =-.115253E-21
    E0 / atoms = -188.10978 / 21 = -8.95761 eV
polymorph S22, state S22, 21 atoms: 1 F= -.18807332E+03 E0= -.18807332E+03  d E =-.981761E-18
    E0 / atoms = -188.07332 / 21 = -8.95587 eV
polymorph S17, state S17, 63 atoms: 1 F= -.56421411E+03 E0= -.56421411E+03  d E =-.695480E-19
    E0 / atoms = -564.21411 / 63 = -8.95578 eV
polymorph S25, state S25, 21 atoms: 1 F= -.18806666E+03 E0= -.18806666E+03  d E =-.453864E-15
    E0 / atoms = -188.06666 / 21 = -8.95556 eV
polymorph S13, state S13, 63 atoms: 1 F= -.56414616E+03 E0= -.56414616E+03  d E =-.900178E-21
    E0 / atoms = -564.14616 / 63 = -8.95470 eV
polymorph F3, state F3-7, 63 atoms: 1 F= -.56409603E+03 E0= -.56409603E+03  d E =-.158890E-29
    E0 / atoms = -564.09603 / 63 = -8.95391 eV
polymorph F3, state F3-63, 63 atoms: 1 F= -.56390104E+03 E0= -.56390104E+03  d E =-.123251E-29
    E0 / atoms = -563.90104 / 63 = -8.95081 eV
polymorph S58, state S58, 63 atoms: 1 F= -.56377036E+03 E0= -.56377036E+03  d E =-.567222E-30
    E0 / atoms = -563.77036 / 63 = -8.94874 eV
polymorph F1, state F1-SQS, 63 atoms: 1 F= -.56286707E+03 E0= -.56286707E+03  d E =-.721201E-18
    E0 / atoms = -562.86707 / 63 = -8.93440 eV
polymorph S78, state S78, 21 atoms: 1 F= -.18741169E+03 E0= -.18741169E+03  d E =-.288909E-21
    E0 / atoms = -187.41169 / 21 = -8.92437 eV
polymorph S257, state S257, 21 atoms: 1 F= -.18713720E+03 E0= -.18713720E+03  d E =-.140426E-22
    E0 / atoms = -187.13720 / 21 = -8.91130 eV

VASP's OSZICAR for state F2-1:
       N       E                     dE             d eps       ncg     rms          rms(c)
DAV:   1    -0.564686958322E+03   -0.56469E+03   -0.10746E+01 15472   0.175E+01    0.289E+00
DAV:   2    -0.564655904379E+03    0.31054E-01   -0.92118E-01 20016   0.540E+00    0.339E+00
DAV:   3    -0.564668049132E+03   -0.12145E-01   -0.12810E-01 21768   0.133E+00    0.368E+00
DAV:   4    -0.564669323828E+03   -0.12747E-02   -0.11766E-02 23056   0.320E-01    0.424E+00
DAV:   5    -0.564667121579E+03    0.22022E-02   -0.31856E-02 19640   0.109E+00    0.243E+00
DAV:   6    -0.564667142513E+03   -0.20934E-04   -0.83745E-03 22128   0.636E-01    0.223E+00
DAV:   7    -0.564666776860E+03    0.36565E-03   -0.14557E-03 22592   0.226E-01    0.192E+00
DAV:   8    -0.564666142643E+03    0.63422E-03   -0.51462E-04 22112   0.710E-02    0.163E+00
DAV:   9    -0.564664494439E+03    0.16482E-02   -0.70618E-04 23704   0.749E-02    0.952E-01
DAV:  10    -0.564663576615E+03    0.91782E-03   -0.19461E-04 17600   0.852E-02    0.623E-01
DAV:  11    -0.564663291583E+03    0.28503E-03   -0.69744E-05 14264   0.558E-02    0.508E-01
DAV:  12    -0.564662804293E+03    0.48729E-03   -0.68524E-05 14184   0.509E-02    0.340E-01
DAV:  13    -0.564662357765E+03    0.44653E-03   -0.72323E-05 14748   0.476E-02    0.190E-01
DAV:  14    -0.564661690695E+03    0.66707E-03   -0.10506E-04 16168   0.560E-02    0.179E-02
DAV:  15    -0.564661641180E+03    0.49516E-04   -0.37194E-05 13560   0.232E-02    0.349E-02
DAV:  16    -0.564661631524E+03    0.96555E-05   -0.89061E-06 11960   0.141E-02
   1 F= -.56466163E+03 E0= -.56466163E+03  d E =-.181192E-24

VASP's OUTCAR for state F2-1, positions and forces, with the atoms in the order B B B B B B B B B B B B O O O O O O O O O O O O O O O O O O O O O O O O O O O O O O O O O O O O Mg Mg Mg Mg Mg Mg Mg Mg Mg Ga Ga Ga Ga Ga Ga:
 POSITION                                       TOTAL-FORCE (eV/Angst)
 -----------------------------------------------------------------------------------
     10.78589      4.69285      1.16262         0.000661     -0.003446     -0.000043
      9.43294      2.36195      8.60937         0.000799     -0.004724     -0.001079
      8.09933      4.66350      3.55253         0.002954     -0.000606      0.000073
      8.07879      4.67000      6.15444         0.001520     -0.001716     -0.001464
      2.72965     -0.00558      1.18022        -0.002594      0.003275      0.000060
     13.46601      4.65460      8.59626         0.002329      0.002395      0.002712
      8.10701      0.00831      3.55262        -0.004130      0.000426     -0.001672
      8.10361      0.00973      6.15617        -0.002416      0.001085      0.001293
      6.73429      2.31668      1.15011         0.003520      0.001020     -0.000230
      5.42030     -0.00415      8.63609        -0.003284     -0.000119      0.002939
      4.04313      2.33506      3.55417         0.001578     -0.003147     -0.000523
     12.13945      2.32928      6.15650         0.001172      0.000245     -0.000678
     10.63143      1.70227      8.60978         0.000121      0.002389      0.001177
     10.86057      1.75930      3.59830        -0.002588     -0.001584      0.003369
      3.85466      5.40413      1.13506        -0.000984     -0.002163     -0.000050
      7.93782     -1.35098      6.05861        -0.000857     -0.002392      0.000147
      9.37172      3.72449      8.60291         0.000863     -0.001394     -0.003065
      9.23449      3.84695      3.60661         0.000846      0.001185      0.001850
      2.72717      3.30407      1.20101         0.001147     -0.004628     -0.000690
     11.03763      3.14388      6.06612        -0.001100      0.002799      0.001591
      8.24977      1.61759      8.54490        -0.003185      0.000113     -0.001986
      8.23478      1.39917      3.60569        -0.000250      0.001676      0.002672
      9.55861      5.33649      1.20305         0.001737      0.003623     -0.002044
      9.34085      5.21075      6.04674         0.001707     -0.001933     -0.001405
     14.69770      4.00015      8.53991         0.002291     -0.001627      0.000904
      6.85450      4.10820      3.66724        -0.001181     -0.000375     -0.002817
      3.90278      0.73221      1.22289         0.005245     -0.003077      0.004399
      3.91998      0.96303      6.05686        -0.001657     -0.000848     -0.000114
      9.39795     -0.98571      8.60541         0.002507     -0.000201     -0.001132
      9.20521     -0.79643      3.65615         0.000447      0.001123     -0.003481
      6.80695      5.64332      1.16239         0.000125     -0.000076     -0.005824
      6.96900      5.47338      6.06918        -0.000701      0.001240      0.003331
     12.31691      3.92429      8.60028        -0.002114      0.000783     -0.003872
      4.19741      3.69024      3.67220         0.001346     -0.001237     -0.002218
      1.51489      0.66827      1.22092        -0.001788      0.000558      0.000220
      9.34795      0.58155      6.07178         0.001784     -0.000977      0.003886
      6.63485     -0.62823      8.63534        -0.001981     -0.000750     -0.000063
      6.82125     -0.54537      3.61677        -0.001047      0.001094      0.002541
      7.92326      3.04079      1.19671         0.002595      0.000643     -0.000624
      7.93939      3.27381      6.12638         0.001676     -0.002007      0.000455
     13.44951      1.39275      8.56972        -0.000175      0.003766      0.003200
      5.16982      1.50700      3.61226         0.000086      0.001160      0.001179
      6.79362      0.92981      1.20042        -0.005826     -0.004008     -0.001411
      6.96268      0.83334      6.11693        -0.000292      0.001981     -0.003306
     12.33988     -0.71834      8.64143         0.000507      0.001204      0.000870
      8.25702      6.05061      3.60534         0.001072      0.002449      0.001909
      5.53580      2.96038      1.13350         0.002099     -0.000957      0.001992
      5.33595      2.89799      6.12427         0.002002     -0.001769     -0.000743
     10.80135      4.67138      4.60356        -0.001827      0.001439     -0.002336
     10.78758      4.67835      7.51966         0.000124      0.000799     -0.000486
      9.45082      2.34336      5.18334        -0.001859      0.001841     -0.001666
      2.70027     -0.00673      4.60576         0.001984     -0.000096      0.000075
     10.79460     -0.00046      7.52474         0.001458     -0.000104      0.000038
     13.47856      4.67832      5.15119        -0.000405     -0.002354      0.001199
      5.39745      4.66775      2.22236        -0.000162     -0.000836     -0.000078
      6.74035      2.34146      4.57847        -0.000984     -0.001868      0.001107
      5.39943     -0.01141      5.18003         0.002528      0.000168      0.000413
      9.44913      2.33928      2.21168        -0.002014      0.001812     -0.002961
      8.10800      4.66116      9.73155         0.000195      0.007269      0.002004
      8.12185     -0.01024      9.72613        -0.004811      0.003168     -0.000353
      6.73884      2.33510      7.53280        -0.003118     -0.000095     -0.001243
      5.40374     -0.00342      2.21756         0.001438     -0.000900     -0.001647
     12.08466      2.36488      9.73051         0.000867     -0.000716      0.003701
 -----------------------------------------------------------------------------------
    total drift:                               -0.003233      0.002973     -0.010411
